# A search for the first reaction for F3-1: Hf8GaMo4

Its self-consistent runs, the preliminary ones and those for corrections included. Energies and band edges depend on the cutoff and k-points, and different programs and functionals share no zero
| Program | Functional | Cutoff (eV) | Cell | Å³/atom | k-points | Energy (eV) | Pressure (GPa) | Largest force (eV/Å) |
| --- | --- | --- | --- | --- | --- | --- | --- | --- |
| VASP | r2scan+rvv10 (spin) | 500 | Hf4Ga2 | 19.522 | 9 | −214.81770 |  | 0.1199 |
| VASP | r2scan+rvv10 | 600 | Hf4Ga2 | 19.366 | 13 | −214.86836 | −0.094 | 0.0016 |
| VASP | r2scan+rvv10 (spin) | 500 | Hf4Ga2 | 19.366 | 27 | −214.85983 |  | 0.0186 |
| VASP | r2scan+rvv10 | 500 | Hf4Ga2 | 19.366 | 27 | −214.85984 |  | 0.0176 |
| VASP | r2scan+rvv10 | 600 | Hf4Ga2 | 19.366 | 46 | −214.87081 | −0.157 | 0.0031 |
| VASP | r2scan+rvv10 (spin) | 500 | Hf2Mo4 | 17.834 | 8 | −202.64188 |  | 0.0000 |
| VASP | r2scan+rvv10 | 600 | Hf2Mo4 | 17.786 | 8 | −202.68257 | 0.049 | 0.0000 |
| VASP | r2scan+rvv10 (spin) | 500 | Hf2Mo4 | 17.786 | 16 | −202.53816 |  | 0.0000 |
| VASP | r2scan+rvv10 | 500 | Hf2Mo4 | 17.786 | 16 | −202.53817 |  | 0.0000 |
| VASP | r2scan+rvv10 | 600 | Hf2Mo4 | 17.786 | 22 | −202.56406 | −0.095 | 0.0000 |
| VASP | r2scan+rvv10 (spin) | 500 | Al4O6 | 8.514 | 13 | −95.09788 |  | 0.0292 |
| VASP | r2scan+rvv10 | 600 | Al4O6 | 8.441 | 10 | −95.10422 | 0.030 | 0.0027 |
| VASP | r2scan+rvv10 | 600 | Al4O6 | 8.441 | 32 | −95.10554 | 0.064 | 0.0028 |
| VASP | r2scan+rvv10 (spin) | 500 | La16Al8O36 | 15.839 | 4 | −949.13038 |  | 0.1890 |
| VASP | r2scan+rvv10 | 600 | La16Al8O36 | 15.662 | 3 | −949.21366 | 0.085 | 0.0091 |
| VASP | r2scan+rvv10 | 600 | La16Al8O36 | 15.662 | 11 | −949.21621 | −0.064 | 0.0080 |
| VASP | r2scan+rvv10 (spin) | 500 | La2Al2O6 | 10.780 | 10 | −143.44118 |  | 0.0311 |
| VASP | r2scan+rvv10 | 600 | La2Al2O6 | 10.820 | 6 | −143.43136 | 0.175 | 0.0082 |
| VASP | r2scan+rvv10 | 600 | La2Al2O6 | 10.820 | 32 | −143.44878 | −0.037 | 0.0149 |
| VASP | r2scan+rvv10 (spin) | 500 | La1Al1O3 | 10.781 | 10 | −71.71076 |  | 0.0000 |
| VASP | r2scan+rvv10 | 600 | La1Al1O3 | 10.777 | 8 | −71.70180 | 0.019 | 0.0000 |
| VASP | r2scan+rvv10 | 600 | La1Al1O3 | 10.777 | 28 | −71.71381 | −0.099 | 0.0000 |
| VASP | r2scan+rvv10 (spin) | 500 | La2Al2O6 | 10.781 | 13 | −143.44122 |  | 0.0445 |
| VASP | r2scan+rvv10 | 600 | La2Al2O6 | 10.818 | 8 | −143.43123 | −0.065 | 0.0065 |
| VASP | r2scan+rvv10 | 600 | La2Al2O6 | 10.818 | 38 | −143.44919 | −0.105 | 0.0054 |
| VASP | r2scan+rvv10 (spin) | 500 | Hf6O1 | 19.437 | 13 | −296.96497 |  | 0.2470 |
| VASP | r2scan+rvv10 | 600 | Hf6O1 | 19.194 | 14 | −296.97027 | 0.149 | 0.0198 |
| VASP | r2scan+rvv10 (spin) | 500 | Hf6O1 | 19.194 | 37 | −296.96123 |  | 0.0636 |
| VASP | r2scan+rvv10 | 500 | Hf6O1 | 19.194 | 37 | −296.96123 |  | 0.0637 |
| VASP | r2scan+rvv10 | 600 | Hf6O1 | 19.194 | 52 | −296.99787 | 0.031 | 0.0560 |
| VASP | r2scan+rvv10 (spin) | 500 | La2O3 | 16.195 | 12 | −94.50095 |  | 0.1397 |
| VASP | r2scan+rvv10 | 600 | La2O3 | 16.242 | 9 | −94.50314 | −0.168 | 0.0099 |
| VASP | r2scan+rvv10 | 600 | La2O3 | 16.242 | 38 | −94.50379 | 0.016 | 0.0104 |
| VASP | r2scan+rvv10 (spin) | 500 | Al1Hf2Mo1 | 18.603 | 15 | −129.52540 |  | 0.0083 |
| VASP | r2scan+rvv10 | 600 | Al1Hf2Mo1 | 18.410 | 18 | −129.61738 | −0.066 | 0.0005 |
| VASP | r2scan+rvv10 (spin) | 500 | Al1Hf2Mo1 | 18.410 | 42 | −129.59278 |  | 0.0099 |
| VASP | r2scan+rvv10 | 500 | Al1Hf2Mo1 | 18.410 | 42 | −129.59279 |  | 0.0072 |
| VASP | r2scan+rvv10 | 600 | Al1Hf2Mo1 | 18.410 | 147 | −129.62148 | 0.109 | 0.0541 |
| VASP | r2scan+rvv10 (spin) | 500 | La4Hf4O14 | 14.134 | 3 | −473.92212 |  | 0.0012 |
| VASP | r2scan+rvv10 | 600 | La4Hf4O14 | 14.086 | 3 | −473.89923 | −0.027 | 0.0005 |
| VASP | r2scan+rvv10 | 600 | La4Hf4O14 | 14.086 | 8 | −473.92893 | −0.042 | 0.0028 |
| VASP | r2scan+rvv10 (spin) | 500 | Hf10Ga6 | 19.556 | 9 | −549.32687 |  | 0.1067 |
| VASP | r2scan+rvv10 | 600 | Hf10Ga6 | 19.249 | 9 | −549.41997 | −0.039 | 0.0003 |
| VASP | r2scan+rvv10 (spin) | 500 | Hf10Ga6 | 19.249 | 16 | −549.38385 |  | 0.0205 |
| VASP | r2scan+rvv10 | 500 | Hf10Ga6 | 19.249 | 16 | −549.34478 |  | 0.0162 |
| VASP | r2scan+rvv10 (spin) | 600 | Hf10Ga6 | 19.249 | 20 | −549.42708 | −0.032 | 0.0129 |
| VASP | r2scan+rvv10 (spin) | 500 | Hf18O6 | 17.145 | 4 | −925.68255 |  | 0.6340 |
| VASP | r2scan+rvv10 | 600 | Hf18O6 | 16.924 | 8 | −926.07327 | −0.032 | 0.0126 |
| VASP | r2scan+rvv10 (spin) | 500 | Hf18O6 | 16.924 | 12 | −926.01001 |  | 0.0419 |
| VASP | r2scan+rvv10 | 500 | Hf18O6 | 16.924 | 12 | −926.01000 |  | 0.0448 |
| VASP | r2scan+rvv10 | 600 | Hf18O6 | 16.924 | 20 | −926.07296 | −0.054 | 0.0387 |
| VASP | r2scan+rvv10 (spin) | 500 | Hf12O2 | 19.456 | 8 | −594.06934 |  | 0.1586 |
| VASP | r2scan+rvv10 | 600 | Hf12O2 | 19.170 | 9 | −594.12745 | 0.005 | 0.0044 |
| VASP | r2scan+rvv10 (spin) | 500 | Hf12O2 | 19.170 | 24 | −594.08292 |  | 0.0259 |
| VASP | r2scan+rvv10 | 500 | Hf12O2 | 19.170 | 24 | −594.08292 |  | 0.0263 |
| VASP | r2scan+rvv10 | 600 | Hf12O2 | 19.170 | 28 | −594.13992 | −0.025 | 0.0182 |
